# Excerpts of the magnetic runs: Sm4Au3Br11 (part 1 of 2)

The nominal charges in Sm4Au3Br11 are Sm +2, Au +1 and Br -1.

Starting structure, polymorph S1, from a relaxation in r²SCAN+rVV10 that didn't meet its tolerances
atoms  volume (Å³ an atom)
36     29.755

Our DFT code, linear response in r²SCAN+U, polymorph S1, in a first state, with U in = Sm 4.0 eV, cell repeated 1×1×1
Crystal: 36 atoms, lattice volume = 1071.169 Å³
The response gave no U.

Our DFT code, linear response in r²SCAN+U, polymorph S1, in the lowest state of the search below, with U in = Sm 4.0 eV, cell repeated 1×1×1
Crystal: 36 atoms, lattice volume = 1071.169 Å³
The response gave no U.

Mean energy of the shell's filled levels (eV), polymorph S1, and the U at which r²SCAN+U meets HSE06: U in + (HSE06 − at U in) / (at U in + 1 − at U in)
element  measured from                       HSE06   at U in  at U in + 1  U (eV)
Sm       the mean of the filled Br p levels  -0.702  -0.87    -1.438       3.7

U by element, polymorph S1. The U used comes from the state before the last search, as the mean over that element's sites, and the last column is how far it moves when recalculated in that search's lowest state
element  U used (eV)  from                           change (eV)
Sm       4.0          not calculated: a trial value  -0.3

Occupation-matrix control in r²SCAN+U, polymorph S1, Sm with 5 electrons: 33 of 38 starts converged (its two orbital bases give 37 distinct high-spin fillings), and the lowest 10 are listed.
  
start                                           above lowest (eV an ion)  gap (eV)  moments (μB)
↑ x3 y3 z3 y(z2-x2) z(x2-y2), ↓ none            0.0000                    0.00      Sm |m| 5.26 to 5.39
↑ x3 y3 z3 x(y2-z2) xyz, ↓ none                 0.0010                    0.00      Sm |m| 5.26 to 5.39
↑ x3 y3 z3 y(z2-x2) xyz, ↓ none                 0.0043                    0.00      Sm |m| 5.26 to 5.37
↑ z3 z(x2-y2) xyz x(x2-3y2) y(3x2-y2), ↓ none   0.0054                    0.00      Sm |m| 5.26 to 5.37
↑ y3 z3 x(y2-z2) y(z2-x2) z(x2-y2) xyz, ↓ none  0.0054                    0.00      Sm |m| 5.26 to 5.38
↑ z3 xz2 z(x2-y2) xyz y(3x2-y2), ↓ none         0.0069                    0.00      Sm |m| 5.26 to 5.37
↑ z3 xz2 yz2 xyz y(3x2-y2), ↓ none              0.0080                    0.00      Sm |m| 5.25 to 5.38
↑ x3 z3 x(y2-z2) z(x2-y2) xyz, ↓ none           0.0083                    0.00      Sm |m| 5.26 to 5.37
↑ xz2 yz2 z(x2-y2) xyz y(3x2-y2), ↓ none        0.0086                    0.00      Sm |m| 5.26 to 5.38
↑ xz2 z(x2-y2) xyz x(x2-3y2) y(3x2-y2), ↓ none  0.0087                    0.00      Sm |m| 5.25 to 5.37

The routes to the ground state at that U, polymorph S1. Each is named for its start, which the run is free to leave. The fillings tried have the nominal charge's count of electrons, or one within an electron of it. Where none of them beat the state that the search began with, an element's lowest filling is that state's
route                          E (eV)         gap (eV)  moments (μB)
lowest of all                  -206543.23852  0.0       Sm +5.26,+5.28,+5.28,+5.26,-5.33,+5.39,-5.33,+5.36
each element's lowest filling  -206543.2139   0.0       Sm +5.26,+5.28,+5.28,+5.26,+5.32,+5.38,+5.32,+5.35
Our code's search              -206538.41267  0.0       Sm +5.30,+0.91,+0.81,+5.30,-5.37,+5.39,-5.37,+5.37
U-ramping                      not converged            none

Unlike fillings after relaxation of the cell and atoms in r²SCAN+U+D4, polymorph S1. The spin orders are calculated on filling 2
state      atoms  volume (Å³ an atom)  space group  E (eV)         gap (eV)  moments (μB)
filling 1  36     30.363               P1           -206547.69623  0.0       Sm +5.25,+5.26,+5.29,+5.29,+5.43,+5.45,+5.52,+5.51
filling 2  36     30.368               P-1          -206547.69724  0.0       Sm +5.24,+5.26,+5.29,+5.29,+5.43,+5.45,+5.52,+5.52
filling 3  36     30.219               P1           -206543.02781  0.0       Sm +1.00,+5.31,+5.33,-1.00,+5.49,+5.51,+5.58,+5.61

The same in HSE06+D4, polymorph S1
state      E (eV)         gap (eV)  moments (μB)
filling 2  -206222.08768  0.0       Sm +5.20,+5.24,+5.28,+5.27,+5.40,+5.40,+5.49,+5.50

The primitive cell to which the supercells and wavevectors below refer, and its spins, polymorph S1
a =   7.4037  -0.0654  -0.0487  (Å; length 7.404)
b =  -2.3014   8.0194   0.1360  (Å; length 8.344)
c =  -3.2439  -2.6815  18.4405  (Å; length 18.915)
element  fractional position   moment (μB)
Sm       0.0350 0.1097 0.3851  +5.24
Sm       0.0452 0.8970 0.6141  +5.26
Sm       0.0526 0.4031 0.6218  +5.29
Sm       0.0295 0.6041 0.3779  +5.29
Sm       0.9853 0.1725 0.8538  +5.43
Sm       0.0953 0.8334 0.1454  +5.45
Sm       0.9893 0.6731 0.8613  +5.52
Sm       0.0897 0.3325 0.1374  +5.52

Collinear spin orders in r²SCAN+U, polymorph S1, with the occupation matrices held (which in tests changed such energies by up to about a third): the lowest 14 of 32, each against parallel spins in its own supercell (rows of the matrix on the primitive cell)
supercell    spins             above parallel (meV a primitive cell)  gap (eV)
100/010/001  uddududu          -2.247                                 0.01
100/010/001  udduuudu          -0.459                                 0.00
100/010/002  uuuuududdddddddd  0.855                                  0.00
100/010/001  uuuuudud          1.315                                  0.00
101/010/002  ddddududuuuududu  1.490                                  0.01
100/010/002  uddudududuududud  3.342                                  0.00
101/011/002  duddddduuduuuuud  6.144                                  0.00
100/010/001  uuududdd          7.283                                  0.00
101/011/002  duuddduuudduuudd  9.311                                  0.00
100/010/001  udduudud          9.377                                  0.00
100/010/001  udduuddu          9.691                                  0.00
100/010/001  uuuddddu          10.294                                 0.00
101/010/002  dddduuuuuuuudddd  10.575                                 0.00
101/011/002  udududddduduuuuu  10.737                                 0.00

The order that is called the lowest from here on, polymorph S1
uddududu in 100/010/001
By total energy a primitive cell, a run in another supercell lies below it, because the two supercells' parallel starts differ by more than its lead over that run. That can come from their k-meshes, or from a parallel start trapped in a higher state, which would flatter its supercell's orders, so this order may not be the lowest.




The lowest order after its own relaxation in r²SCAN+U+D4, polymorph S1
state         atoms  volume (Å³ an atom)  space group  E (eV)         gap (eV)  moments (μB)
lowest order  36     30.355               P-1          -206547.70288  0.006     Sm +5.24,-5.25,-5.29,+5.28,-5.44,+5.45,-5.53,+5.53

The calculations on polymorph S1 stopped here
The hybrid's relaxation didn't end.

Starting structure, polymorph S2, from a relaxation in r²SCAN+rVV10 that didn't meet its tolerances
atoms  volume (Å³ an atom)
36     30.037

Our DFT code, linear response in r²SCAN+U, polymorph S2, in a first state, with U in = Sm 4.0 eV, cell repeated 1×1×1
Crystal: 36 atoms, lattice volume = 1081.347 Å³
The response gave no U.

Our DFT code, linear response in r²SCAN+U, polymorph S2, in the lowest state of the search below, with U in = Sm 4.0 eV, cell repeated 1×1×1
Crystal: 36 atoms, lattice volume = 1081.347 Å³
The response gave no U.

Mean energy of the shell's filled levels (eV), polymorph S2, and the U at which r²SCAN+U meets HSE06: U in + (HSE06 − at U in) / (at U in + 1 − at U in)
element  measured from                       HSE06   at U in  at U in + 1  U (eV)
Sm       the mean of the filled Br p levels  -0.757  -0.87    -1.454       3.81

U by element, polymorph S2. The U used comes from the state before the last search, as the mean over that element's sites, and the last column is how far it moves when recalculated in that search's lowest state
element  U used (eV)  from                           change (eV)
Sm       4.0          not calculated: a trial value  -0.19

Occupation-matrix control in r²SCAN+U, polymorph S2, Sm with 5 electrons: 37 of 38 starts converged (its two orbital bases give 37 distinct high-spin fillings), and the lowest 10 are listed.
  
start                                           above lowest (eV an ion)  gap (eV)  moments (μB)
↑ x3 x(y2-z2) y(z2-x2) z(x2-y2) xyz, ↓ none     0.0000                    0.00      Sm |m| 5.27 to 5.33
↑ y3 x(y2-z2) y(z2-x2) z(x2-y2) xyz, ↓ none     0.0006                    0.00      Sm |m| 5.27 to 5.33
↑ xz2 z(x2-y2) xyz x(x2-3y2) y(3x2-y2), ↓ none  0.0023                    0.00      Sm |m| 5.27 to 5.33
↑ xz2 yz2 z(x2-y2) xyz x(x2-3y2), ↓ none        0.0040                    0.00      Sm |m| 5.27 to 5.33
↑ xz2 yz2 z(x2-y2) xyz y(3x2-y2), ↓ none        0.0040                    0.00      Sm |m| 5.27 to 5.33
↑ yz2 z(x2-y2) xyz x(x2-3y2) y(3x2-y2), ↓ none  0.0040                    0.00      Sm |m| 5.27 to 5.33
↑ x3 y3 y(z2-x2) z(x2-y2) xyz, ↓ none           0.0040                    0.00      Sm |m| 5.27 to 5.33
↑ x3 y3 z3 x(y2-z2) y(z2-x2), ↓ none            0.0041                    0.00      Sm |m| 5.27 to 5.33
↑ x3 z3 x(y2-z2) y(z2-x2) xyz, ↓ none           0.0050                    0.00      Sm |m| 5.27 to 5.33
↑ x3 z3 y(z2-x2) z(x2-y2) xyz, ↓ none           0.0069                    0.00      Sm |m| 5.27 to 5.33

The routes to the ground state at that U, polymorph S2. Each is named for its start, which the run is free to leave. The fillings tried have the nominal charge's count of electrons, or one within an electron of it. Where none of them beat the state that the search began with, an element's lowest filling is that state's
route                          E (eV)         gap (eV)  moments (μB)
lowest of all                  -206543.10604  0.0       Sm +5.28,+5.27,+5.31,+5.29,+5.33,+5.32,+5.32,+5.31
each element's lowest filling  -206543.10595  0.0       Sm +5.28,+5.27,+5.31,+5.29,+5.33,+5.32,+5.32,+5.31
Our code's search              not converged            none
U-ramping                      not converged            none

Unlike fillings after relaxation of the cell and atoms in r²SCAN+U+D4, polymorph S2. The spin orders are calculated on filling 1
state      atoms  volume (Å³ an atom)  space group  E (eV)         gap (eV)  moments (μB)
filling 1  36     30.402               P-1          -206547.74234  0.0       Sm +5.25,+5.25,+5.30,+5.29,+5.43,+5.45,+5.53,+5.52
filling 2  36     30.431               P-1          -206547.68328  0.0       Sm +5.26,+5.24,+5.30,+5.29,+5.44,+5.45,+5.52,+5.52
filling 3  36     30.188               P1           -206541.4587   0.0       Sm +1.00,+5.43,+1.00,+5.44,+5.57,+5.46,+3.02,+5.55

The same in HSE06+D4, polymorph S2
state      E (eV)         gap (eV)  moments (μB)
filling 2  -206222.06232  0.0       Sm +5.23,+5.21,+5.28,+5.27,+5.40,+5.40,+5.50,+5.50

The primitive cell to which the supercells and wavevectors below refer, and its spins, polymorph S2
a =   7.4065  -0.1291   0.0373  (Å; length 7.408)
b =  -2.2257   8.0299   0.1143  (Å; length 8.333)
c =  -3.4437  -2.6526  18.4322  (Å; length 18.938)
element  fractional position   moment (μB)
Sm       0.0471 0.1033 0.3864  +5.25
Sm       0.0593 0.8919 0.6146  +5.25
Sm       0.0658 0.3979 0.6221  +5.30
Sm       0.0404 0.5974 0.3783  +5.29
Sm       0.0003 0.1677 0.8549  +5.43
Sm       0.1051 0.8268 0.1460  +5.45
Sm       0.0030 0.6677 0.8622  +5.53
Sm       0.1028 0.3268 0.1386  +5.52

Collinear spin orders in r²SCAN+U, polymorph S2, with the occupation matrices held (which in tests changed such energies by up to about a third): the lowest 14 of 33, each against parallel spins in its own supercell (rows of the matrix on the primitive cell)
supercell    spins             above parallel (meV a primitive cell)  gap (eV)
100/010/002  uuuuududdddddddd  0.234                                  0.00
100/010/001  uuuuudud          0.705                                  0.00
101/010/002  ddddududuuuududu  1.218                                  0.01
100/010/001  uddududu          3.885                                  0.00
110/020/001  ududuuuddududddu  7.580                                  0.01
100/010/001  uuddddud          9.831                                  0.00
100/010/001  uduuuuuu          9.854                                  0.00
110/020/001  ududdduududuuddd  12.244                                 0.00
110/020/001  uddududdduududuu  13.154                                 0.00
100/010/001  uuuuuudd          13.394                                 0.00
100/010/001  uuuudddd          13.408                                 0.00
100/010/001  ududdudu          14.729                                 0.00
110/020/001  uuuuudduddddduud  15.342                                 0.00
100/010/001  uudduddd          15.498                                 0.00

The order that is called the lowest from here on, polymorph S2
uuuuuuuu in 100/010/001

Heisenberg fit, E = −Σ J s·s′ over pairs of unit spins within 7.75 Å, polymorph S2: 33 orders, rms energy 18.593 meV, rms miss of an order that is left out 5.040 meV
pair   distance (Å)  pairs a cell  J (meV)         error (meV)
Sm–Sm  4.14–4.18     6             1.180           0.218
Sm–Sm  4.19–4.19     2             0.761           0.479
Sm–Sm  4.78–4.78     1             1.567           0.593
Sm–Sm  4.89–4.90     2             0.888           0.382
Sm–Sm  4.97–5.01     3             0.874           0.330
Sm–Sm  5.07–5.09     4             0.337           0.255
Sm–Sm  5.21–5.21     2             0.411           0.377
Sm–Sm  5.31–5.31     2             -0.230          0.350
Sm–Sm  6.17–6.17     1             not determined
Sm–Sm  6.41–6.41     1             not determined
Sm–Sm  7.09–7.09     1             not determined
Sm–Sm  7.25–7.28     5             not determined
Sm–Sm  7.37–7.42     16            not determined
Sm–Sm  7.57–7.57     1             not determined
Sm–Sm  7.65–7.69     6             not determined

Classical Monte Carlo on the fitted couplings, without anisotropy, polymorph S2. Those that aren't determined keep the damped fit's own values. The order parameter m is the root of the spins' share in their strongest wavevector, and the other columns are the largest cell's. χ is from the net moment's mean square with nothing subtracted, so in a cell with a net moment it grows with the cell
T (K)  m, 384 spins  m, 768 spins  m, 3840 spins  C (k_B a spin)  χ (μB/T a spin)  net moment / saturation  wavevector
2.99   0.881         0.877         0.877          1.05            4.36             0.020                    0 0 0.5
3.97   0.838         0.837         0.833          1.07            4.87             0.025                    0 0 0.5
5      0.786         0.774         0.774          1.34            5.75             0.030                    0 0 0.5
6.52   0.694         0.698         0.695          1.11            4.73             0.032                    0 0 0.5
8.65   0.540         0.522         0.485          1.33            6.26             0.043                    0 0 0.5
10.7   0.384         0.298         0.167          1.58            7.72             0.054                    0.083 0 0.5
14.2   0.281         0.211         0.106          0.66            2.66             0.035                    0.083 0 0.5
18.8   0.255         0.190         0.092          0.41            1.11             0.026                    0 0 0.25
23.3   0.249         0.182         0.088          0.24            0.681            0.023                    0.083 0 0.75

Peaks in that Monte Carlo, polymorph S2
spins  peak of m's variance (K)  maximum of smoothed C (K)  its height (k_B a spin)
384    9.18                      9.28                       1.54
768    8.97                      9.28                       1.65
3840   9.56                      9.28                       1.76
peak of m's variance for 8 sets of couplings drawn from the fit's errors, each cooled through half as many temperatures, 384 spins (K): 8.66, 5.57, 2.77, 8.36, 2.84, 10.05, 5.74, 8.91
their standard deviation (K): 2.81
m at the lowest temperature (0.413 K), from the smallest cell to the largest: 0.985, 0.984, 0.984
the largest cell's strongest wavevector at the 47 temperatures below the peak: 0 0 0.5 at 47
its highest m there: 0.984

The lowest order after its own relaxation in r²SCAN+U+D4, polymorph S2
state         atoms  volume (Å³ an atom)  space group  E (eV)        gap (eV)  moments (μB)
lowest order  36     30.405               P1           -206547.7359  0.0       Sm +5.24,+5.24,+5.31,+5.29,+5.43,+5.45,+5.53,+5.52

The calculations on polymorph S2 stopped here
The hybrid's relaxation didn't end.

Starting structure, polymorph S3, whose run in r²SCAN+rVV10 took no ionic step
atoms  volume (Å³ an atom)
36     28.825

Our DFT code, linear response in r²SCAN+U, polymorph S3, in a first state, with U in = Sm 4.0 eV, cell repeated 1×1×1
Crystal: 36 atoms, lattice volume = 1037.711 Å³
The response gave no U.

Our DFT code, linear response in r²SCAN+U, polymorph S3, in the lowest state of the search below, with U in = Sm 4.0 eV, cell repeated 1×1×1
Crystal: 36 atoms, lattice volume = 1037.711 Å³
The response gave no U.

Mean energy of the shell's filled levels (eV), polymorph S3, and the U at which r²SCAN+U meets HSE06: U in + (HSE06 − at U in) / (at U in + 1 − at U in)
element  measured from                       HSE06   at U in  at U in + 1  U (eV)
Sm       the mean of the filled Br p levels  -1.428  -1.562   -2.26        3.81

U by element, polymorph S3. The U used comes from the state before the last search, as the mean over that element's sites, and the last column is how far it moves when recalculated in that search's lowest state
element  U used (eV)  from                           change (eV)
Sm       4.0          not calculated: a trial value  -0.19

Occupation-matrix control in r²SCAN+U, polymorph S3, Sm with 5 electrons: 38 of 38 starts converged (its two orbital bases give 37 distinct high-spin fillings), and the lowest 10 are listed.
  
start                                           above lowest (eV an ion)  gap (eV)  moments (μB)
↑ z3 yz2 z(x2-y2) xyz x(x2-3y2), ↓ none         0.0000                    0.00      Sm |m| 5.15 to 5.23
↑ x3 y3 z3 y(z2-x2) xyz, ↓ none                 0.0000                    0.00      Sm |m| 5.15 to 5.23
↑ x3 z3 y(z2-x2) z(x2-y2) xyz, ↓ none           0.0000                    0.00      Sm |m| 5.15 to 5.23
↑ x3 z3 x(y2-z2) y(z2-x2) xyz, ↓ none           0.0000                    0.00      Sm |m| 5.15 to 5.23
↑ xz2 z(x2-y2) xyz x(x2-3y2) y(3x2-y2), ↓ none  0.0000                    0.00      Sm |m| 5.15 to 5.23
↑ z3 yz2 xyz x(x2-3y2) y(3x2-y2), ↓ none        0.0006                    0.00      Sm |m| 5.15 to 5.23
↑ y3 z3 y(z2-x2) z(x2-y2) xyz, ↓ none           0.0006                    0.00      Sm |m| 5.15 to 5.23
↑ z3 xz2 yz2 xyz y(3x2-y2), ↓ none              0.0007                    0.00      Sm |m| 5.15 to 5.23
↑ x3 x(y2-z2) y(z2-x2) z(x2-y2) xyz, ↓ none     0.0011                    0.00      Sm |m| 5.15 to 5.23
↑ z3 x(y2-z2) y(z2-x2) z(x2-y2) xyz, ↓ none     0.0013                    0.00      Sm |m| 5.15 to 5.24

The routes to the ground state at that U, polymorph S3. Each is named for its start, which the run is free to leave. The fillings tried have the nominal charge's count of electrons, or one within an electron of it. Where none of them beat the state that the search began with, an element's lowest filling is that state's
route                          E (eV)         gap (eV)  moments (μB)
lowest of all                  -206542.14458  0.0       Sm +5.16,+5.16,+5.15,+5.15,+5.21,+5.21,+5.23,+5.23
each element's lowest filling  -206542.14453  0.0       Sm +5.16,+5.16,+5.15,+5.15,+5.21,+5.21,+5.23,+5.23
Our code's search              -206538.34256  0.001     Sm +5.17,+5.19,+5.18,+5.16,+3.02,-5.23,+1.00,-5.26
U-ramping                      not converged            none

Unlike fillings after relaxation of the cell and atoms in r²SCAN+U+D4, polymorph S3. The spin orders are calculated on filling 1
state      atoms  volume (Å³ an atom)  space group  E (eV)         gap (eV)  moments (μB)
filling 1  36     29.885               P-1          -206547.37291  0.0       Sm +5.24,+5.24,+5.28,+5.28,+5.54,+5.54,+5.47,+5.46
filling 2  36     29.834               P-1          -206547.36285  0.0       Sm +5.23,+5.24,+5.28,+5.27,+5.53,+5.54,+5.45,+5.46
filling 3  36     29.887               P-1          -206538.12922  0.0       Sm +5.34,+5.32,+5.34,+5.32,+1.01,+1.00,+3.03,+1.00

The primitive cell to which the supercells and wavevectors below refer, and its spins, polymorph S3
a =   7.5420   0.2424   0.1709  (Å; length 7.548)
b =   2.0270   8.0324   0.1247  (Å; length 8.285)
c =   1.2939   2.1740  17.9551  (Å; length 18.132)
element  fractional position   moment (μB)
Sm       0.8594 0.1375 0.6057  +5.24
Sm       0.2083 0.8669 0.3951  +5.24
Sm       0.2042 0.3700 0.3871  +5.28
Sm       0.8635 0.6344 0.6137  +5.28
Sm       0.0353 0.2456 0.1421  +5.54
Sm       0.0328 0.7587 0.8588  +5.54
Sm       0.0408 0.7397 0.1522  +5.47
Sm       0.0271 0.2646 0.8488  +5.46

Collinear spin orders in r²SCAN+U, polymorph S3, with the occupation matrices held (which in tests changed such energies by up to about a third): the lowest 14 of 34, each against parallel spins in its own supercell (rows of the matrix on the primitive cell)
supercell    spins             above parallel (meV a primitive cell)  gap (eV)
100/010/002  uddudududuududud  1.562                                  0.00
100/010/002  uuuuududdddddddd  6.636                                  0.00
100/010/001  udduuudu          7.095                                  0.00
101/011/002  udududuududududd  7.351                                  0.00
100/010/001  uddududu          8.660                                  0.01
101/010/002  uuuuuuduuuuuddud  8.965                                  0.00
100/010/001  udduuddu          9.577                                  0.01
101/011/002  dduududduudduduu  9.698                                  0.00
101/011/002  duudddudduuduudu  10.700                                 0.00
101/011/002  uudddddudduuuudu  11.332                                 0.00
100/010/001  uuuuuddu          12.044                                 0.00
101/011/002  dududdddududuudd  12.385                                 0.00
100/010/001  uuuudduu          13.283                                 0.00
100/010/001  uuuudddd          13.801                                 0.00

The order that is called the lowest from here on, polymorph S3
uuuuuuuu in 100/010/001




The lowest order after its own relaxation in r²SCAN+U+D4, polymorph S3
state         atoms  volume (Å³ an atom)  space group  E (eV)         gap (eV)  moments (μB)
lowest order  36     29.885               P-1          -206547.37291  0.0       Sm +5.24,+5.24,+5.28,+5.28,+5.54,+5.54,+5.47,+5.46

The calculations on polymorph S3 stopped here
The hybrid's relaxation didn't end.

Starting structure, polymorph S14, from a relaxation in r²SCAN+rVV10 that didn't meet its tolerances
atoms  volume (Å³ an atom)
36     30.070

Our DFT code, linear response in r²SCAN+U, polymorph S14, in a first state, with U in = Sm 4.0 eV, cell repeated 1×1×1
Crystal: 36 atoms, lattice volume = 1082.524 Å³
The response gave no U.

Mean energy of the shell's filled levels (eV), polymorph S14, and the U at which r²SCAN+U meets HSE06: U in + (HSE06 − at U in) / (at U in + 1 − at U in)
element  measured from                       HSE06  at U in  at U in + 1  U (eV)
Sm       the mean of the filled Br p levels  -0.28  -0.508   -0.977       3.51

Our DFT code, linear response in r²SCAN+U, polymorph S14, in the lowest state of the search below, with U in = Sm 3.51 eV, cell repeated 1×1×1
Crystal: 36 atoms, lattice volume = 1082.524 Å³
The response gave no U.

U by element, polymorph S14. The U used comes from the state before the last search, as the mean over that element's sites, and the last column is how far it moves when recalculated in that search's lowest state
element  U used (eV)  from              change (eV)
Sm       3.51         matched to HSE06  no usable value

Occupation-matrix control in r²SCAN+U, polymorph S14, Sm with 5 electrons: 37 of 38 starts converged (its two orbital bases give 37 distinct high-spin fillings), and the lowest 10 are listed.
  
start                                           above lowest (eV an ion)  gap (eV)  moments (μB)
↑ y3 z3 x(y2-z2) y(z2-x2) xyz, ↓ none           0.0000                    0.00      Sm |m| 5.24 to 5.51
↑ y3 z3 x(y2-z2) y(z2-x2) z(x2-y2) xyz, ↓ none  0.0007                    0.00      Sm |m| 5.24 to 5.50
↑ z3 xz2 xyz x(x2-3y2) y(3x2-y2), ↓ none        0.0016                    0.00      Sm |m| 5.24 to 5.50
↑ z3 yz2 z(x2-y2) xyz x(x2-3y2), ↓ none         0.0018                    0.00      Sm |m| 5.24 to 5.50
↑ z3 xz2 yz2 xyz y(3x2-y2), ↓ none              0.0033                    0.00      Sm |m| 5.24 to 5.51
↑ x3 z3 x(y2-z2) y(z2-x2) xyz, ↓ none           0.0040                    0.00      Sm |m| 5.24 to 5.51
↑ x3 y3 x(y2-z2) y(z2-x2) z(x2-y2), ↓ none      0.0044                    0.00      Sm |m| 5.24 to 5.50
↑ z3 xz2 yz2 z(x2-y2) y(3x2-y2), ↓ none         0.0049                    0.00      Sm |m| 5.24 to 5.50
↑ z3 z(x2-y2) xyz x(x2-3y2) y(3x2-y2), ↓ none   0.0055                    0.00      Sm |m| 5.24 to 5.50
↑ x3 z3 x(y2-z2) z(x2-y2) xyz, ↓ none           0.0064                    0.00      Sm |m| 5.23 to 5.50

The routes to the ground state at that U, polymorph S14. Each is named for its start, which the run is free to leave. The fillings tried have the nominal charge's count of electrons, or one within an electron of it. Where none of them beat the state that the search began with, an element's lowest filling is that state's
route                          E (eV)         gap (eV)  moments (μB)
lowest of all                  -206544.24009  0.0       Sm +5.29,+5.29,+5.24,+5.24,+5.43,+5.43,+5.49,+5.51
each element's lowest filling  -206544.24009  0.0       Sm +5.29,+5.29,+5.24,+5.24,+5.43,+5.43,+5.49,+5.51
Our code's search              not converged            none
U-ramping                      not converged            none

Unlike fillings after relaxation of the cell and atoms in r²SCAN+U+D4, polymorph S14. The spin orders are calculated on filling 1
state      atoms  volume (Å³ an atom)  space group  E (eV)         gap (eV)  moments (μB)
filling 1  36     30.771               P1           -206548.17423  0.0       Sm +5.29,+5.30,+5.24,+5.24,+5.44,+5.45,+5.53,+5.55
filling 2  36     30.776               P-1          -206548.13827  0.0       Sm +5.29,-5.29,+5.26,+5.23,+5.45,+5.44,+5.55,+5.54
filling 3  36     30.709               P1           -206543.34413  0.0       Sm +5.32,+1.00,+5.32,+5.26,+5.45,+5.45,+5.55,+1.65

The primitive cell to which the supercells and wavevectors below refer, and its spins, polymorph S14
a =   7.7364  -0.0352  -0.0288  (Å; length 7.736)
b =   0.0235   8.2354  -0.0150  (Å; length 8.235)
c =   3.1676  -0.0427  17.3749  (Å; length 17.661)
element  fractional position   moment (μB)
Sm       0.5493 0.6270 0.6239  +5.29
Sm       0.4506 0.3733 0.3758  +5.30
Sm       0.4534 0.8737 0.3826  +5.24
Sm       0.5464 0.1266 0.6176  +5.24
Sm       0.2726 0.6306 0.1448  +5.44
Sm       0.7271 0.3696 0.8551  +5.45
Sm       0.3326 0.1291 0.1192  +5.53
Sm       0.6675 0.8703 0.8819  +5.55






The calculations on polymorph S14 stopped here
The lowest order's relaxation didn't end.

Starting structure, polymorph S18, from a relaxation in r²SCAN+rVV10 that didn't meet its tolerances
atoms  volume (Å³ an atom)
36     29.287

Our DFT code, linear response in r²SCAN+U, polymorph S18, in a first state, with U in = Sm 4.0 eV, cell repeated 1×1×1
Crystal: 36 atoms, lattice volume = 1054.330 Å³
The response gave no U.

Mean energy of the shell's filled levels (eV), polymorph S18, and the U at which r²SCAN+U meets HSE06: U in + (HSE06 − at U in) / (at U in + 1 − at U in)
element  measured from                       HSE06   at U in  at U in + 1  U (eV)
Sm       the mean of the filled Br p levels  -0.281  -0.543   -1.01        3.44

Our DFT code, linear response in r²SCAN+U, polymorph S18, in the lowest state of the search below, with U in = Sm 3.44 eV, cell repeated 1×1×1
Crystal: 36 atoms, lattice volume = 1054.330 Å³
The response gave no U.

Mean energy of the shell's filled levels (eV), polymorph S18, and the U at which r²SCAN+U meets HSE06: U in + (HSE06 − at U in) / (at U in + 1 − at U in)
element  measured from                       HSE06   at U in  at U in + 1  U (eV)
Sm       the mean of the filled Br p levels  -0.281  -0.287   -0.75        3.43

U by element, polymorph S18. The U used comes from the state before the last search, as the mean over that element's sites, and the last column is how far it moves when recalculated in that search's lowest state
element  U used (eV)  from              change (eV)
Sm       3.44         matched to HSE06  -0.01

Occupation-matrix control in r²SCAN+U, polymorph S18, Sm with 5 electrons: 36 of 38 starts converged (its two orbital bases give 37 distinct high-spin fillings), and the lowest 10 are listed. Heights are counted from the state that the search began with, which lies below them all.
  
start                                        above lowest (eV an ion)  gap (eV)  moments (μB)
↑ x3 y3 z3 z(x2-y2) xyz, ↓ none              0.0016                    0.00      Sm |m| 5.25 to 5.51
↑ z3 xz2 z(x2-y2) xyz y(3x2-y2), ↓ none      0.0030                    0.00      Sm |m| 5.25 to 5.51
↑ x3 y3 z3 y(z2-x2) xyz, ↓ none              0.0030                    0.00      Sm |m| 5.25 to 5.51
↑ z3 yz2 z(x2-y2) xyz x(x2-3y2), ↓ none      0.0031                    0.00      Sm |m| 5.25 to 5.51
↑ z3 yz2 xyz x(x2-3y2) y(3x2-y2), ↓ none     0.0035                    0.00      Sm |m| 5.24 to 5.51
↑ y3 z3 x(y2-z2) z(x2-y2) xyz, ↓ none        0.0035                    0.00      Sm |m| 5.25 to 5.50
↑ z3 xz2 yz2 xyz y(3x2-y2), ↓ none           0.0035                    0.00      Sm |m| 5.24 to 5.51
↑ z3 x(y2-z2) y(z2-x2) z(x2-y2) xyz, ↓ none  0.0045                    0.00      Sm |m| 5.25 to 5.51
↑ x3 y3 x(y2-z2) y(z2-x2) z(x2-y2), ↓ none   0.0047                    0.00      Sm |m| 5.25 to 5.51
↑ x3 z3 x(y2-z2) y(z2-x2) xyz, ↓ none        0.0048                    0.00      Sm |m| 5.24 to 5.51

The routes to the ground state at that U, polymorph S18. Each is named for its start, which the run is free to leave. The fillings tried have the nominal charge's count of electrons, or one within an electron of it. Where none of them beat the state that the search began with, an element's lowest filling is that state's
route                          E (eV)         gap (eV)  moments (μB)
lowest of all                  -206544.2025   0.0       Sm +5.30,+5.30,+5.25,+5.25,+5.42,+5.42,+5.51,+5.51
each element's lowest filling  -206544.17321  0.0       Sm +5.30,+5.30,+5.25,+5.25,+5.42,+5.42,+5.50,+5.50
Our code's search              -206535.18405  0.0       Sm +5.34,+5.38,-0.99,-5.29,-3.28,+0.64,+5.56,+0.49
U-ramping                      not converged            none

Unlike fillings after relaxation of the cell and atoms in r²SCAN+U+D4, polymorph S18. The spin orders are calculated on filling 2
state      atoms  volume (Å³ an atom)  space group  E (eV)         gap (eV)  moments (μB)
filling 1  36     29.97                P-1          -206548.17398  0.0       Sm +5.30,+5.30,+5.24,+5.24,-5.43,-5.43,+5.54,+5.54
filling 2  36     29.965               P-1          -206548.18311  0.0       Sm +5.29,+5.30,+5.24,+5.24,+5.43,+5.43,+5.54,+5.54

The same in HSE06+D4, polymorph S18
state      E (eV)         gap (eV)  moments (μB)
filling 2  -206221.92362  0.0       Sm +5.27,+5.28,+5.18,+5.18,+5.40,+5.40,+5.56,+5.56
